# A search for the first reaction for F1-1: TbNd2Zr3

Its self-consistent runs, the preliminary ones and those for corrections included. Energies and band edges depend on the cutoff and k-points, and different programs and functionals share no zero
| Program | Functional | Cutoff (eV) | Cell | Å³/atom | k-points | Energy (eV) | Pressure (GPa) | Largest force (eV/Å) |
| --- | --- | --- | --- | --- | --- | --- | --- | --- |
| VASP | r2scan+rvv10 (spin, 4f in the core) | 500 | Tb1Nd8 | 34.967 | 8 | −264.50279 |  | 0.0492 |
| VASP | r2scan+rvv10 (spin, 4f in the core) | 600 | Tb1Nd8 | 34.560 | 8 | −264.50889 | −0.003 | 0.0055 |
| VASP | r2scan+rvv10 (4f in the core) | 500 | Tb1Nd8 | 34.560 | 15 | −264.33117 |  | 0.0587 |
| VASP | r2scan+rvv10 (spin, 4f in the core) | 500 | Tb1Nd8 | 34.560 | 15 | −264.33219 |  | 0.0523 |
| VASP | r2scan+rvv10 (spin, 4f in the core) | 600 | Tb1Nd8 | 34.560 | 26 | −264.38518 | −0.084 | 0.0529 |
| VASP | r2scan+rvv10 (spin, 4f in the core) | 500 | Tb5Nd7 | 34.460 | 9 | −359.24343 |  | 0.0479 |
| VASP | r2scan+rvv10 (4f in the core) | 600 | Tb5Nd7 | 33.333 | 11 | −359.28513 | 0.020 | 0.0046 |
| VASP | r2scan+rvv10 (spin, 4f in the core) | 500 | Tb5Nd7 | 33.333 | 25 | −359.14682 |  | 0.0396 |
| VASP | r2scan+rvv10 (4f in the core) | 500 | Tb5Nd7 | 33.333 | 25 | −359.14659 |  | 0.0388 |
| VASP | r2scan+rvv10 (4f in the core) | 600 | Tb5Nd7 | 33.333 | 40 | −359.18298 | 0.157 | 0.0332 |
| VASP | r2scan+rvv10 (spin, 4f in the core) | 500 | Tb3Nd13 | 34.198 | 5 | −472.63748 |  | 0.0414 |
| VASP | r2scan+rvv10 (spin, 4f in the core) | 600 | Tb3Nd13 | 34.151 | 8 | −472.24263 | 0.000 | 0.0009 |
| VASP | r2scan+rvv10 (spin, 4f in the core) | 600 | Tb3Nd13 | 34.150 | 8 | −472.24263 | 0.000 | 0.0010 |
| VASP | r2scan+rvv10 (spin, 4f in the core) | 500 | Tb3Nd13 | 34.151 | 16 | −472.17029 |  | 0.0140 |
| VASP | r2scan+rvv10 (4f in the core) | 500 | Tb3Nd13 | 34.151 | 16 | −472.17028 |  | 0.0143 |
| VASP | r2scan+rvv10 (4f in the core) | 600 | Tb3Nd13 | 34.151 | 26 | −472.18714 | 0.012 | 0.0127 |
| VASP | r2scan+rvv10 (spin, 4f in the core) | 500 | Tb6Nd2 | 33.653 | 9 | −244.20266 |  | 0.0278 |
| VASP | r2scan+rvv10 (spin, 4f in the core) | 600 | Tb6Nd2 | 33.197 | 9 | −244.21364 | −0.015 | 0.0052 |
| VASP | r2scan+rvv10 (4f in the core) | 500 | Tb6Nd2 | 33.197 | 20 | −244.10995 |  | 0.0525 |
| VASP | r2scan+rvv10 (spin, 4f in the core) | 500 | Tb6Nd2 | 33.197 | 20 | −244.21945 |  | 0.0211 |
| VASP | r2scan+rvv10 (spin, 4f in the core) | 500 | Tb6Nd2 | 33.197 | 20 | −244.13567 |  | 0.0550 |
| VASP | r2scan+rvv10 (spin, 4f in the core) | 500 | Tb6Nd2 | 33.197 | 20 | −244.21945 |  | 0.0213 |
| VASP | r2scan+rvv10 (spin, 4f in the core) | 500 | Tb6Nd2 | 33.197 | 20 | −244.13568 |  | 0.0550 |
| VASP | r2scan+rvv10 (spin, 4f in the core) | 500 | Tb12Nd4 | 33.197 | 12 | −488.52654 |  | 0.0329 |
| VASP | r2scan+rvv10 (spin, 4f in the core) | 600 | Tb12Nd4 | 33.343 | 6 | −488.59643 | −0.011 | 0.0176 |
| VASP | r2scan+rvv10 (spin, 4f in the core) | 600 | Tb12Nd4 | 33.343 | 24 | −488.51186 | −0.089 | 0.0255 |
| VASP | r2scan+rvv10 (spin, 4f in the core) | 500 | Tb2Nd10 | 34.778 | 6 | −353.78367 |  | 0.0848 |
| VASP | r2scan+rvv10 (spin, 4f in the core) | 600 | Tb2Nd10 | 34.273 | 10 | −353.72124 | 0.000 | 0.0048 |
| VASP | r2scan+rvv10 (spin, 4f in the core) | 600 | Tb2Nd10 | 34.449 | 10 | −353.77893 | −0.024 | 0.0106 |
| VASP | r2scan+rvv10 (4f in the core) | 500 | Tb2Nd10 | 34.449 | 18 | −353.70486 |  | 0.0504 |
| VASP | r2scan+rvv10 (spin, 4f in the core) | 500 | Tb2Nd10 | 34.449 | 18 | −353.70484 |  | 0.0504 |
| VASP | r2scan+rvv10 (spin, 4f in the core) | 500 | Tb2Nd10 | 34.449 | 18 | −353.74532 |  | 0.0330 |
| VASP | r2scan+rvv10 (spin, 4f in the core) | 500 | Tb2Nd10 | 34.449 | 18 | −353.70487 |  | 0.0502 |
| VASP | r2scan+rvv10 (spin, 4f in the core) | 500 | Tb2Nd10 | 34.449 | 18 | −353.70479 |  | 0.0517 |
| VASP | r2scan+rvv10 (spin, 4f in the core) | 500 | Tb2Nd10 | 34.449 | 18 | −353.70485 |  | 0.0503 |
| VASP | r2scan+rvv10 (spin, 4f in the core) | 500 | Tb4Nd20 | 34.449 | 15 | −707.42493 |  | 0.0538 |
| VASP | r2scan+rvv10 (spin, 4f in the core) | 500 | Tb2Nd10 | 34.449 | 24 | −353.71239 |  | 0.0535 |
| VASP | r2scan+rvv10 (spin, 4f in the core) | 500 | Tb2Nd10 | 34.449 | 24 | −353.73114 |  | 0.0372 |
| VASP | r2scan+rvv10 (spin, 4f in the core) | 500 | Tb4Nd20 | 34.449 | 12 | −707.37383 |  | 0.0550 |
| VASP | r2scan+rvv10 (spin, 4f in the core) | 500 | Tb2Nd10 | 34.449 | 20 | −353.68647 |  | 0.0549 |
| VASP | r2scan+rvv10 (spin, 4f in the core) | 500 | Tb2Nd10 | 34.449 | 20 | −353.68650 |  | 0.0550 |
| VASP | r2scan+rvv10 (spin, 4f in the core) | 600 | Tb2Nd10 | 34.449 | 30 | −353.69362 | −0.186 | 0.0550 |
| VASP | r2scan+rvv10 (spin, 4f in the core) | 600 | Tb2Nd10 | 34.449 | 30 | −353.73825 | −0.004 | 0.0226 |
| VASP | r2scan+rvv10 (spin, 4f in the core) | 500 | Tb1Nd1 | 34.390 | 15 | −60.11296 |  | 0.0000 |
| VASP | r2scan+rvv10 (spin, 4f in the core) | 600 | Tb1Nd1 | 34.273 | 30 | −60.12949 | −0.005 | 0.0000 |
| VASP | r2scan+rvv10 (4f in the core) | 500 | Tb1Nd1 | 34.273 | 64 | −60.10713 |  | 0.0000 |
| VASP | r2scan+rvv10 (spin, 4f in the core) | 500 | Tb1Nd1 | 34.273 | 64 | −60.12285 |  | 0.0000 |
| VASP | r2scan+rvv10 (spin, 4f in the core) | 500 | Tb1Nd1 | 34.273 | 64 | −60.11855 |  | 0.0000 |
| VASP | r2scan+rvv10 (spin, 4f in the core) | 500 | Tb2Nd2 | 34.273 | 80 | −120.21285 |  | 0.0001 |
| VASP | r2scan+rvv10 (spin, 4f in the core) | 500 | Tb1Nd1 | 34.273 | 64 | −60.12051 |  | 0.0000 |
| VASP | r2scan+rvv10 (spin, 4f in the core) | 500 | Tb2Nd2 | 34.273 | 58 | −120.28345 |  | 0.0010 |
| VASP | r2scan+rvv10 (spin, 4f in the core) | 500 | Tb1Nd1 | 34.273 | 80 | −60.12401 |  | 0.0000 |
| VASP | r2scan+rvv10 (spin, 4f in the core) | 600 | Tb2Nd2 | 34.273 | 119 | −120.28270 | −0.195 | 0.0032 |
| VASP | r2scan+rvv10 (spin, 4f in the core) | 500 | Nd2Tb1 | 34.304 | 12 | −89.23130 |  | 0.2008 |
| VASP | r2scan+rvv10 (spin, 4f in the core) | 600 | Nd2Tb1 | 33.743 | 14 | −89.34825 | −0.018 | 0.0327 |
| VASP | r2scan+rvv10 (4f in the core) | 500 | Nd2Tb1 | 33.743 | 30 | −89.28115 |  | 0.1389 |
| VASP | r2scan+rvv10 (spin, 4f in the core) | 500 | Nd2Tb1 | 33.743 | 30 | −89.28130 |  | 0.1381 |
| VASP | r2scan+rvv10 (spin, 4f in the core) | 500 | Nd2Tb1 | 33.743 | 30 | −89.28405 |  | 0.1096 |
| VASP | r2scan+rvv10 (spin, 4f in the core) | 500 | Nd4Tb2 | 33.743 | 36 | −178.59662 |  | 0.1218 |
| VASP | r2scan+rvv10 (spin, 4f in the core) | 500 | Nd2Tb1 | 33.743 | 38 | −89.29886 |  | 0.1145 |
| VASP | r2scan+rvv10 (spin, 4f in the core) | 500 | Nd2Tb1 | 33.743 | 38 | −89.30015 |  | 0.0922 |
| VASP | r2scan+rvv10 (spin, 4f in the core) | 500 | Nd4Tb2 | 33.743 | 25 | −178.58946 |  | 0.1802 |
| VASP | r2scan+rvv10 (spin, 4f in the core) | 500 | Nd2Tb1 | 33.743 | 35 | −89.30651 |  | 0.0416 |
| VASP | r2scan+rvv10 (spin, 4f in the core) | 600 | Nd2Tb1 | 33.743 | 108 | −89.30093 | 0.052 | 0.1225 |
| VASP | r2scan+rvv10 (spin, 4f in the core) | 600 | Nd2Tb1 | 33.743 | 108 | −89.30367 | 0.301 | 0.0301 |
| VASP | r2scan+rvv10 (spin, 4f in the core) | 500 | Tb1Nd7 | 34.782 | 3 | −235.44399 |  | 0.0000 |
| VASP | r2scan+rvv10 (spin, 4f in the core) | 600 | Tb1Nd7 | 34.454 | 4 | −235.32150 | −0.001 | 0.0000 |
| VASP | r2scan+rvv10 (spin, 4f in the core) | 600 | Tb1Nd7 | 34.454 | 4 | −235.32150 | −0.005 | 0.0000 |
| VASP | r2scan+rvv10 (spin, 4f in the core) | 500 | Tb1Nd7 | 34.454 | 10 | −235.26242 |  | 0.0000 |
| VASP | r2scan+rvv10 (4f in the core) | 500 | Tb1Nd7 | 34.454 | 10 | −235.26242 |  | 0.0000 |
| VASP | r2scan+rvv10 (4f in the core) | 600 | Tb1Nd7 | 34.454 | 16 | −235.21405 | −0.105 | 0.0000 |
| VASP | r2scan+rvv10 (spin, 4f in the core) | 500 | Tb7Nd5 | 34.089 | 9 | −362.80239 |  | 0.0474 |
| VASP | r2scan+rvv10 (4f in the core) | 600 | Tb7Nd5 | 32.731 | 11 | −362.90263 | 0.022 | 0.0030 |
| VASP | r2scan+rvv10 (spin, 4f in the core) | 500 | Tb7Nd5 | 32.731 | 25 | −362.74998 |  | 0.0379 |
| VASP | r2scan+rvv10 (4f in the core) | 500 | Tb7Nd5 | 32.731 | 25 | −362.74972 |  | 0.0389 |
| VASP | r2scan+rvv10 (4f in the core) | 600 | Tb7Nd5 | 32.731 | 40 | −362.77552 | 0.185 | 0.0336 |
| VASP | r2scan+rvv10 (spin, 4f in the core) | 500 | Tb2Nd7 | 34.666 | 6 | −266.13820 |  | 0.0591 |
| VASP | r2scan+rvv10 (spin, 4f in the core) | 600 | Tb2Nd7 | 34.193 | 8 | −266.26332 | −0.019 | 0.0044 |
| VASP | r2scan+rvv10 (spin, 4f in the core) | 500 | Tb2Nd7 | 34.193 | 16 | −266.11223 |  | 0.0231 |
| VASP | r2scan+rvv10 (4f in the core) | 500 | Tb2Nd7 | 34.193 | 16 | −266.11223 |  | 0.0232 |
| VASP | r2scan+rvv10 (4f in the core) | 600 | Tb2Nd7 | 34.193 | 32 | −266.15803 | −0.094 | 0.0368 |
| VASP | r2scan+rvv10 (spin, 4f in the core) | 500 | Tb3Nd4 | 34.207 | 9 | −209.43645 |  | 0.0496 |
| VASP | r2scan+rvv10 (4f in the core) | 600 | Tb3Nd4 | 33.450 | 14 | −209.59097 | 0.001 | 0.0031 |
| VASP | r2scan+rvv10 (spin, 4f in the core) | 500 | Tb3Nd4 | 33.450 | 27 | −209.55103 |  | 0.0735 |
| VASP | r2scan+rvv10 (4f in the core) | 500 | Tb3Nd4 | 33.450 | 27 | −209.55103 |  | 0.0739 |
| VASP | r2scan+rvv10 (4f in the core) | 600 | Tb3Nd4 | 33.450 | 47 | −209.55346 | −0.075 | 0.0552 |
| VASP | r2scan+rvv10 (spin, 4f in the core) | 500 | Tb3 | 33.575 | 10 | −92.89782 |  | 0.0055 |
| VASP | r2scan+rvv10 (spin, 4f in the core) | 600 | Tb3 | 31.987 | 14 | −92.92349 | 0.058 | 0.0089 |
| VASP | r2scan+rvv10 (4f in the core) | 500 | Tb3 | 31.987 | 42 | −92.92407 |  | 0.0731 |
| VASP | r2scan+rvv10 (spin, 4f in the core) | 500 | Tb3 | 31.987 | 42 | −92.92467 |  | 0.0617 |
| VASP | r2scan+rvv10 (spin, 4f in the core) | 500 | Tb3 | 31.987 | 42 | −92.98747 |  | 0.1335 |
| VASP | r2scan+rvv10 (spin, 4f in the core) | 500 | Tb6 | 31.987 | 64 | −185.84871 |  | 0.0622 |
| VASP | r2scan+rvv10 (spin, 4f in the core) | 500 | Tb3 | 31.987 | 48 | −92.92672 |  | 0.0526 |
| VASP | r2scan+rvv10 (spin, 4f in the core) | 600 | Tb3 | 32.357 | 14 | −92.96493 | −0.014 | 0.0030 |
| VASP | r2scan+rvv10 (spin, 4f in the core) | 600 | Tb3 | 32.357 | 130 | −92.99120 | −0.171 | 0.0030 |
| VASP | r2scan+rvv10 (spin) | 500 | Zr8N2 | 19.353 | 12 | −221.05748 |  | 0.2688 |
| VASP | r2scan+rvv10 | 600 | Zr8N2 | 19.380 | 15 | −221.32260 | −0.007 | 0.0064 |
| VASP | r2scan+rvv10 (spin) | 500 | Zr8N2 | 19.380 | 30 | −221.09814 |  | 0.0418 |
| VASP | r2scan+rvv10 | 500 | Zr8N2 | 19.380 | 30 | −221.09813 |  | 0.0408 |
| VASP | r2scan+rvv10 | 600 | Zr8N2 | 19.380 | 52 | −221.29695 | 0.035 | 0.0272 |
| VASP | r2scan+rvv10 (spin) | 500 | Zr4N2 | 16.153 | 12 | −123.85931 |  | 0.1851 |
| VASP | r2scan+rvv10 | 600 | Zr4N2 | 16.015 | 15 | −123.92768 | 0.097 | 0.0055 |
| VASP | r2scan+rvv10 (spin) | 500 | Zr4N2 | 16.015 | 36 | −123.85480 |  | 0.1287 |
| VASP | r2scan+rvv10 | 500 | Zr4N2 | 16.015 | 36 | −123.85480 |  | 0.1287 |
| VASP | r2scan+rvv10 | 600 | Zr4N2 | 16.015 | 64 | −123.94027 | 0.344 | 0.0951 |
| VASP | r2scan+rvv10 (spin, 4f in the core) | 500 | Tb2Nd1 | 34.115 | 10 | −91.16149 |  | 0.0046 |
| VASP | r2scan+rvv10 (spin, 4f in the core) | 600 | Tb2Nd1 | 33.024 | 14 | −91.13575 | 0.019 | 0.0012 |
| VASP | r2scan+rvv10 (4f in the core) | 500 | Tb2Nd1 | 33.024 | 42 | −91.16590 |  | 0.0692 |
| VASP | r2scan+rvv10 (spin, 4f in the core) | 500 | Tb2Nd1 | 33.024 | 42 | −91.16641 |  | 0.0494 |
| VASP | r2scan+rvv10 (spin, 4f in the core) | 500 | Tb2Nd1 | 33.024 | 42 | −91.19931 |  | 0.0978 |
| VASP | r2scan+rvv10 (spin, 4f in the core) | 500 | Tb4Nd2 | 33.024 | 64 | −182.32557 |  | 0.0634 |
| VASP | r2scan+rvv10 (spin, 4f in the core) | 500 | Tb2Nd1 | 33.024 | 48 | −91.16505 |  | 0.0419 |
| VASP | r2scan+rvv10 (spin, 4f in the core) | 600 | Tb2Nd1 | 33.024 | 130 | −91.19545 | 0.090 | 0.0882 |
| VASP | r2scan+rvv10 (spin, 4f in the core) | 500 | Tb3Nd5 | 34.416 | 8 | −238.83495 |  | 0.0362 |
| VASP | r2scan+rvv10 (4f in the core) | 600 | Tb3Nd5 | 33.428 | 12 | −238.72810 | 0.029 | 0.0012 |
| VASP | r2scan+rvv10 (spin, 4f in the core) | 500 | Tb3Nd5 | 33.428 | 27 | −238.74357 |  | 0.0198 |
| VASP | r2scan+rvv10 (4f in the core) | 500 | Tb3Nd5 | 33.428 | 27 | −238.74357 |  | 0.0197 |
| VASP | r2scan+rvv10 (4f in the core) | 600 | Tb3Nd5 | 33.428 | 42 | −238.74026 | 0.162 | 0.0064 |
| VASP | r2scan+rvv10 (spin, 4f in the core) | 500 | Tb3Nd7 | 34.630 | 6 | −296.94693 |  | 0.0379 |
| VASP | r2scan+rvv10 (spin, 4f in the core) | 600 | Tb3Nd7 | 33.898 | 9 | −297.10919 | −0.010 | 0.0081 |
| VASP | r2scan+rvv10 (4f in the core) | 500 | Tb3Nd7 | 33.898 | 25 | −297.08391 |  | 0.0439 |
| VASP | r2scan+rvv10 (spin, 4f in the core) | 500 | Tb3Nd7 | 33.898 | 25 | −297.08408 |  | 0.0437 |
| VASP | r2scan+rvv10 (spin, 4f in the core) | 500 | Tb3Nd7 | 33.898 | 25 | −297.08404 |  | 0.0436 |
| VASP | r2scan+rvv10 (spin, 4f in the core) | 600 | Tb3Nd7 | 33.898 | 50 | −297.09573 | −0.086 | 0.0476 |
| VASP | r2scan+rvv10 (spin, 4f in the core) | 600 | Tb3Nd7 | 33.898 | 50 | −297.09549 | −0.084 | 0.0470 |
| VASP | r2scan+rvv10 (spin, 4f in the core) | 500 | Tb4Nd5 | 34.019 | 8 | −269.79517 |  | 0.0359 |
| VASP | r2scan+rvv10 (4f in the core) | 600 | Tb4Nd5 | 33.337 | 8 | −269.81113 | 0.001 | 0.0061 |
| VASP | r2scan+rvv10 (spin, 4f in the core) | 500 | Tb4Nd5 | 33.337 | 15 | −269.65426 |  | 0.0452 |
| VASP | r2scan+rvv10 (4f in the core) | 500 | Tb4Nd5 | 33.337 | 15 | −269.65427 |  | 0.0453 |
| VASP | r2scan+rvv10 (4f in the core) | 600 | Tb4Nd5 | 33.337 | 26 | −269.67878 | 0.019 | 0.0416 |
| VASP | r2scan+rvv10 (spin, 4f in the core) | 500 | Tb1Nd4 | 34.670 | 5 | −147.52818 |  | 0.1782 |
| VASP | r2scan+rvv10 (spin, 4f in the core) | 600 | Tb1Nd4 | 34.239 | 8 | −147.66953 | −0.007 | 0.0081 |
| VASP | r2scan+rvv10 (spin, 4f in the core) | 600 | Tb1Nd4 | 34.549 | 8 | −147.75249 | −0.003 | 0.0048 |
| VASP | r2scan+rvv10 (4f in the core) | 500 | Tb1Nd4 | 34.549 | 21 | −147.64801 |  | 0.0338 |
| VASP | r2scan+rvv10 (spin, 4f in the core) | 500 | Tb1Nd4 | 34.549 | 21 | −147.64801 |  | 0.0328 |
| VASP | r2scan+rvv10 (spin, 4f in the core) | 500 | Tb1Nd4 | 34.549 | 21 | −147.70384 |  | 0.0222 |
| VASP | r2scan+rvv10 (spin, 4f in the core) | 500 | Tb2Nd8 | 34.549 | 31 | −295.37986 |  | 0.0496 |
| VASP | r2scan+rvv10 (spin, 4f in the core) | 500 | Tb1Nd4 | 34.549 | 28 | −147.68976 |  | 0.0495 |
| VASP | r2scan+rvv10 (spin, 4f in the core) | 500 | Tb2Nd8 | 34.549 | 14 | −295.38000 |  | 0.0498 |
| VASP | r2scan+rvv10 (spin, 4f in the core) | 600 | Tb1Nd4 | 34.549 | 33 | −147.67693 | −0.363 | 0.0485 |
| VASP | r2scan+rvv10 (spin, 4f in the core) | 600 | Tb1Nd4 | 34.549 | 33 | −147.71798 | 0.045 | 0.0100 |
| VASP | r2scan+rvv10 (spin, 4f in the core) | 500 | Tb7Nd3 | 33.469 | 6 | −303.98750 |  | 0.0613 |
| VASP | r2scan+rvv10 (spin, 4f in the core) | 600 | Tb7Nd3 | 32.596 | 9 | −304.19622 | 0.007 | 0.0044 |
| VASP | r2scan+rvv10 (spin, 4f in the core) | 600 | Tb7Nd3 | 32.700 | 9 | −304.20073 | 0.005 | 0.0031 |
| VASP | r2scan+rvv10 (4f in the core) | 500 | Tb7Nd3 | 32.700 | 25 | −304.15790 |  | 0.0395 |
| VASP | r2scan+rvv10 (spin, 4f in the core) | 500 | Tb7Nd3 | 32.700 | 25 | −304.15817 |  | 0.0388 |
| VASP | r2scan+rvv10 (spin, 4f in the core) | 500 | Tb7Nd3 | 32.700 | 25 | −304.16063 |  | 0.0267 |
| VASP | r2scan+rvv10 (spin, 4f in the core) | 600 | Tb7Nd3 | 32.700 | 50 | −304.16512 | −0.150 | 0.0266 |
| VASP | r2scan+rvv10 (spin, 4f in the core) | 500 | Nd3Tb1 | 35.229 | 10 | −118.46299 |  | 0.0285 |
| VASP | r2scan+rvv10 (spin, 4f in the core) | 600 | Nd3Tb1 | 33.890 | 14 | −118.63113 | −0.020 | 0.0019 |
| VASP | r2scan+rvv10 (spin, 4f in the core) | 600 | Nd3Tb1 | 33.889 | 14 | −118.63113 | −0.019 | 0.0018 |
| VASP | r2scan+rvv10 (spin, 4f in the core) | 500 | Nd3Tb1 | 33.890 | 24 | −118.56615 |  | 0.0084 |
| VASP | r2scan+rvv10 (4f in the core) | 500 | Nd3Tb1 | 33.890 | 24 | −118.56615 |  | 0.0086 |
| VASP | r2scan+rvv10 (4f in the core) | 600 | Nd3Tb1 | 33.890 | 81 | −118.56179 | 0.056 | 0.0001 |
| VASP | r2scan+rvv10 (spin, 4f in the core) | 500 | Tb3Nd2 | 33.660 | 13 | −151.18048 |  | 0.0413 |
| VASP | r2scan+rvv10 (4f in the core) | 600 | Tb3Nd2 | 32.956 | 15 | −151.20361 | 0.005 | 0.0027 |
| VASP | r2scan+rvv10 (spin, 4f in the core) | 500 | Tb3Nd2 | 32.956 | 46 | −151.19905 |  | 0.0238 |
| VASP | r2scan+rvv10 (4f in the core) | 500 | Tb3Nd2 | 32.956 | 46 | −151.19905 |  | 0.0244 |
| VASP | r2scan+rvv10 (4f in the core) | 600 | Tb3Nd2 | 32.956 | 82 | −151.19825 | −0.110 | 0.0176 |
| VASP | r2scan+rvv10 (spin, 4f in the core) | 500 | Tb4Nd3 | 33.764 | 11 | −211.27942 |  | 0.0587 |
| VASP | r2scan+rvv10 (spin, 4f in the core) | 600 | Tb4Nd3 | 32.923 | 12 | −211.32659 | 0.009 | 0.0081 |
| VASP | r2scan+rvv10 (spin, 4f in the core) | 600 | Tb4Nd3 | 32.925 | 12 | −211.32659 | 0.007 | 0.0081 |
| VASP | r2scan+rvv10 (spin, 4f in the core) | 500 | Tb4Nd3 | 32.923 | 35 | −211.32452 |  | 0.0427 |
| VASP | r2scan+rvv10 (4f in the core) | 500 | Tb4Nd3 | 32.923 | 35 | −211.32452 |  | 0.0427 |
| VASP | r2scan+rvv10 (4f in the core) | 600 | Tb4Nd3 | 32.923 | 58 | −211.32367 | 0.049 | 0.0313 |
| VASP | r2scan+rvv10 (spin, 4f in the core) | 500 | Tb5Nd2 | 33.348 | 11 | −213.05580 |  | 0.0547 |
| VASP | r2scan+rvv10 (4f in the core) | 600 | Tb5Nd2 | 32.667 | 13 | −213.08994 | −0.007 | 0.0055 |
| VASP | r2scan+rvv10 (spin, 4f in the core) | 500 | Tb5Nd2 | 32.667 | 35 | −213.08197 |  | 0.0245 |
| VASP | r2scan+rvv10 (4f in the core) | 500 | Tb5Nd2 | 32.667 | 35 | −213.08198 |  | 0.0244 |
| VASP | r2scan+rvv10 (4f in the core) | 600 | Tb5Nd2 | 32.667 | 58 | −213.08317 | −0.191 | 0.0248 |
| VASP | r2scan+rvv10 (spin, 4f in the core) | 500 | Tb5Nd3 | 33.698 | 6 | −242.14008 |  | 0.1866 |
| VASP | r2scan+rvv10 (spin, 4f in the core) | 600 | Tb5Nd3 | 33.041 | 10 | −242.26734 | −0.007 | 0.0098 |
| VASP | r2scan+rvv10 (4f in the core) | 500 | Tb5Nd3 | 33.041 | 20 | −242.24754 |  | 0.1650 |
| VASP | r2scan+rvv10 (spin, 4f in the core) | 500 | Tb5Nd3 | 33.041 | 20 | −242.24760 |  | 0.1658 |
| VASP | r2scan+rvv10 (spin, 4f in the core) | 500 | Tb5Nd3 | 33.041 | 20 | −242.28172 |  | 0.0527 |
| VASP | r2scan+rvv10 (spin, 4f in the core) | 500 | Tb5Nd3 | 33.041 | 20 | −242.24777 |  | 0.1663 |
| VASP | r2scan+rvv10 (spin, 4f in the core) | 500 | Tb10Nd6 | 33.041 | 18 | −484.51572 |  | 0.1776 |
| VASP | r2scan+rvv10 (spin, 4f in the core) | 500 | Tb5Nd3 | 33.041 | 21 | −242.30918 |  | 0.0586 |
| VASP | r2scan+rvv10 (spin, 4f in the core) | 500 | Tb5Nd3 | 33.041 | 20 | −242.35102 |  | 0.1898 |
| VASP | r2scan+rvv10 (spin, 4f in the core) | 500 | Tb10Nd6 | 33.041 | 23 | −484.51962 |  | 0.1343 |
| VASP | r2scan+rvv10 (spin, 4f in the core) | 500 | Tb5Nd3 | 33.041 | 25 | −242.28575 |  | 0.0383 |
| VASP | r2scan+rvv10 (spin, 4f in the core) | 600 | Tb5Nd3 | 33.041 | 36 | −242.29368 | −0.015 | 0.0419 |
